# A search for the first reaction for S32: TlAgAs3AuO9

Its self-consistent runs, the preliminary ones and those for corrections included. Energies and band edges depend on the cutoff and k-points, and different programs and functionals share no zero
| Program | Functional | Cutoff (eV) | Cell | Å³/atom | k-points | Energy (eV) | Pressure (GPa) | Largest force (eV/Å) |
| --- | --- | --- | --- | --- | --- | --- | --- | --- |
| VASP | r2scan+rvv10 (spin) | 500 | Ag2As2O6 | 11.935 | 10 | −111.01856 |  | 0.0536 |
| VASP | r2scan+rvv10 | 600 | Ag2As2O6 | 11.796 | 10 | −111.06382 | −0.018 | 0.0088 |
| VASP | r2scan+rvv10 | 600 | Ag2As2O6 | 11.796 | 36 | −111.06503 | −0.004 | 0.0078 |
| VASP | r2scan+rvv10 | 600 | Ag2As2O6 | 11.796 | 35 | −111.06518 | −0.006 | 0.0077 |
| VASP | r2scan+rvv10 (spin) | 500 | As4O12Tl2 | 12.774 | 8 | −254.77823 |  | 0.0835 |
| VASP | r2scan+rvv10 | 600 | As4O12Tl2 | 12.585 | 8 | −254.80354 | −0.042 | 0.0147 |
| VASP | r2scan+rvv10 | 600 | As4O12Tl2 | 12.585 | 17 | −254.80524 | −0.008 | 0.0312 |
| VASP | r2scan+rvv10 (spin) | 500 | Ag1Au3 | 17.686 | 10 | −167.12751 |  | 0.0000 |
| VASP | r2scan+rvv10 | 600 | Ag1Au3 | 17.173 | 10 | −167.26592 | −0.049 | 0.0000 |
| VASP | r2scan+rvv10 (spin) | 500 | Ag1Au3 | 17.173 | 28 | −167.25252 |  | 0.0000 |
| VASP | r2scan+rvv10 | 500 | Ag1Au3 | 17.173 | 28 | −167.25252 |  | 0.0000 |
| VASP | r2scan+rvv10 | 600 | Ag1Au3 | 17.173 | 70 | −167.28476 | −0.105 | 0.0000 |
| VASP | r2scan+rvv10 (spin) | 500 | Tl4H4As8O24 | 14.226 | 6 | −527.12376 |  | 0.1072 |
| VASP | r2scan+rvv10 | 600 | Tl4H4As8O24 | 13.650 | 4 | −527.28414 | 0.025 | 0.0199 |
| VASP | r2scan+rvv10 | 600 | Tl4H4As8O24 | 13.650 | 16 | −527.28470 | −0.014 | 0.0204 |
| VASP | r2scan+rvv10 (spin) | 500 | Tl1H3As4O12 | 12.723 | 13 | −213.85444 |  | 0.2066 |
| VASP | r2scan+rvv10 | 600 | Tl1H3As4O12 | 12.096 | 7 | −213.93259 | 0.025 | 0.0137 |
| VASP | r2scan+rvv10 | 600 | Tl1H3As4O12 | 12.096 | 50 | −213.93236 | −0.011 | 0.0132 |
| VASP | r2scan+rvv10 (spin) | 500 | Ag4Au6 | 17.627 | 8 | −371.96449 |  | 0.0350 |
| VASP | r2scan+rvv10 | 600 | Ag4Au6 | 17.082 | 12 | −372.35796 | 0.137 | 0.0029 |
| VASP | r2scan+rvv10 (spin) | 500 | Ag4Au6 | 17.082 | 28 | −372.26657 |  | 0.0187 |
| VASP | r2scan+rvv10 | 500 | Ag4Au6 | 17.082 | 28 | −372.26657 |  | 0.0211 |
| VASP | r2scan+rvv10 | 600 | Ag4Au6 | 17.082 | 44 | −372.32102 | 0.354 | 0.0328 |
| VASP | r2scan+rvv10 (spin) | 500 | H4As12O24 | 14.979 | 6 | −373.39643 |  | 0.1889 |
| VASP | r2scan+rvv10 | 600 | H4As12O24 | 13.818 | 5 | −373.69239 | 0.054 | 0.0303 |
| VASP | r2scan+rvv10 | 600 | H4As12O24 | 13.818 | 15 | −373.69074 | −0.015 | 0.0288 |
| VASP | r2scan+rvv10 (spin) | 500 | As6H12O22Tl2 | 12.006 | 6 | −408.75724 |  | 0.2164 |
| VASP | r2scan+rvv10 | 600 | As6H12O22Tl2 | 11.489 | 4 | −408.91755 | 0.011 | 0.0124 |
| VASP | r2scan+rvv10 | 600 | As6H12O22Tl2 | 11.489 | 18 | −408.91791 | −0.070 | 0.0121 |
| VASP | r2scan+rvv10 (spin) | 500 | Ag3Au4 | 17.640 | 16 | −254.74252 |  | 0.0457 |
| VASP | r2scan+rvv10 | 600 | Ag3Au4 | 17.136 | 21 | −254.45115 | −0.027 | 0.0045 |
| VASP | r2scan+rvv10 (spin) | 500 | Ag3Au4 | 17.136 | 47 | −254.42829 |  | 0.0564 |
| VASP | r2scan+rvv10 | 500 | Ag3Au4 | 17.136 | 47 | −254.42829 |  | 0.0563 |
| VASP | r2scan+rvv10 | 600 | Ag3Au4 | 17.136 | 83 | −254.48550 | −0.051 | 0.0377 |
| VASP | r2scan+rvv10 (spin) | 500 | As8O16 | 14.056 | 9 | −237.00741 |  | 0.1662 |
| VASP | r2scan+rvv10 | 600 | As8O16 | 13.370 | 6 | −237.08658 | 0.085 | 0.0132 |
| VASP | r2scan+rvv10 | 600 | As8O16 | 13.370 | 18 | −237.09270 | 0.038 | 0.0136 |
| VASP | r2scan+rvv10 (spin) | 500 | H5As3O10 | 10.502 | 16 | −138.96517 |  | 0.1201 |
| VASP | r2scan+rvv10 | 600 | H5As3O10 | 9.903 | 13 | −139.04401 | 0.015 | 0.0209 |
| VASP | r2scan+rvv10 | 600 | H5As3O10 | 9.903 | 71 | −139.04471 | −0.060 | 0.0215 |
| VASP | r2scan+rvv10 (spin) | 500 | Ag3Au5 | 17.645 | 14 | −303.97138 |  | 0.0165 |
| VASP | r2scan+rvv10 | 600 | Ag3Au5 | 17.127 | 16 | −303.95801 | −0.041 | 0.0038 |
| VASP | r2scan+rvv10 (spin) | 500 | Ag3Au5 | 17.127 | 39 | −303.90455 |  | 0.0199 |
| VASP | r2scan+rvv10 | 500 | Ag3Au5 | 17.127 | 39 | −303.90455 |  | 0.0188 |
| VASP | r2scan+rvv10 | 600 | Ag3Au5 | 17.127 | 72 | −303.98056 | 0.025 | 0.0142 |
| VASP | r2scan+rvv10 (spin) | 500 | Ag1Au1 | 17.604 | 24 | −68.32530 |  | 0.0000 |
| VASP | r2scan+rvv10 | 600 | Ag1Au1 | 17.096 | 60 | −68.33997 | −0.060 | 0.0000 |
| VASP | r2scan+rvv10 (spin) | 500 | Ag1Au1 | 17.096 | 120 | −68.32110 |  | 0.0000 |
| VASP | r2scan+rvv10 | 500 | Ag1Au1 | 17.096 | 120 | −68.32110 |  | 0.0000 |
| VASP | r2scan+rvv10 | 600 | Ag1Au1 | 17.096 | 275 | −68.34628 | −0.111 | 0.0000 |
| VASP | r2scan+rvv10 (spin) | 500 | As8O12 | 16.687 | 10 | −209.26788 |  | 0.1628 |
| VASP | r2scan+rvv10 | 600 | As8O12 | 15.282 | 7 | −209.41395 | −0.110 | 0.0159 |
| VASP | r2scan+rvv10 | 600 | As8O12 | 15.282 | 29 | −209.41318 | −0.088 | 0.0160 |
| VASP | r2scan+rvv10 (spin) | 500 | Ag2H4As6O18 | 12.111 | 10 | −274.85619 |  | 0.2179 |
| VASP | r2scan+rvv10 | 600 | Ag2H4As6O18 | 11.528 | 7 | −275.03193 | 0.119 | 0.0365 |
| VASP | r2scan+rvv10 | 600 | Ag2H4As6O18 | 11.528 | 42 | −275.03283 | 0.117 | 0.0384 |
| VASP | r2scan+rvv10 (spin) | 500 | As8H20O32Tl4 | 12.469 | 5 | −652.61202 |  | 0.1748 |
| VASP | r2scan+rvv10 | 600 | As8H20O32Tl4 | 11.956 | 4 | −652.77583 | −0.006 | 0.0190 |
| VASP | r2scan+rvv10 | 600 | As8H20O32Tl4 | 11.956 | 16 | −652.77514 | −0.124 | 0.0176 |
| VASP | r2scan+rvv10 (spin) | 500 | As8O20 | 12.287 | 9 | −264.60249 |  | 0.0824 |
| VASP | r2scan+rvv10 | 600 | As8O20 | 12.138 | 6 | −264.63258 | −0.054 | 0.0322 |
| VASP | r2scan+rvv10 | 600 | As8O20 | 12.138 | 18 | −264.64078 | −0.045 | 0.0331 |
| VASP | r2scan+rvv10 (spin) | 500 | Tl2As2O6 | 16.963 | 8 | −181.20661 |  | 0.0453 |
| VASP | r2scan+rvv10 | 600 | Tl2As2O6 | 15.714 | 5 | −181.25794 | −0.078 | 0.0045 |
| VASP | r2scan+rvv10 | 600 | Tl2As2O6 | 15.641 | 5 | −181.25837 | 0.019 | 0.0017 |
| VASP | r2scan+rvv10 | 600 | Tl2As2O6 | 15.641 | 35 | −181.25977 | −0.020 | 0.0023 |
| VASP | r2scan+rvv10 (spin) | 500 | Tl2As2O8 | 11.697 | 8 | −194.09314 |  | 0.0616 |
| VASP | r2scan+rvv10 | 600 | Tl2As2O8 | 11.624 | 8 | −194.09151 | −0.000 | 0.0039 |
| VASP | r2scan+rvv10 | 600 | Tl2As2O8 | 11.624 | 26 | −194.09988 | 0.033 | 0.0048 |
